# Powder patterns and thermal motion: MnAsTe4F, polymorph S7

DFT here is VASP in r²SCAN+rVV10.

The nominal charges in MnAsTe4F are Mn +4, As +5, Te -2 and F -1.

Conventional cell of polymorph S7 at 300 K, from DFT's static cell and the learned potential's expansion by zero-point and thermal motion together
| Space group | a (Å) | b | c | α (°) | β | γ |
| --- | --- | --- | --- | --- | --- | --- |
| P1 | 4.070 | 8.121 | 12.606 | 77.5 | 80.9 | 75.8 |

Its highest X-ray peaks from 2θ = 3.1° to 70°, simulated for a wavelength of 1.5406 Å and lines 0.12° wide, each given by the reflection that adds the most at its top, and how far the learned potential's own cell would shift that
| h k l | d (Å) | 2θ (°) | Peak's height (highest = 100) | Shift in 2θ (°) |
| --- | --- | --- | --- | --- |
| 0 2 1 | 3.902 | 22.77 | 44 | 0.24 |
| 0 2 2 | 3.583 | 24.83 | 27 | 0.24 |
| 0 0 4 | 3.057 | 29.19 | 34 | 0.04 |
| 0 1 4 | 3.043 | 29.33 | 48 | 0.11 |
| 1 −1 2 | 2.868 | 31.16 | 100 | 0.34 |
| 2 1 1 | 2.035 | 44.48 | 42 | 0.63 |

Mean square displacements in S7 at 300 K, in the learned potential (Å²)
| F | Mn | As | Te |
| --- | --- | --- | --- |
| 0.0189 | 0.0191 | 0.0169 | 0.0189 |

Limits and warnings
Texture, absorption, anomalous scattering and diffuse scattering are left out.
The neutron pattern is the nuclei's alone, with no magnetic lines.
With the force constants interpolated between the supercell's own wave vectors, S7 has imaginary modes down to 0.20i THz, which are left out of any sum that meets them. At q = (0, 1/8, 3/8) in the conventional cell's reciprocal axes, interpolation gives 0.20i THz, and a supercell that holds that wave vector gives 0.39 THz. So that mode is an artefact of the interpolation.
In S7 48% of the rms force at 600 K isn't harmonic, so its values at that temperature and above are rough.
No separate long-range electric term is added to the phonons, so the splitting of longitudinal from transverse optical modes is missing at Γ and rough near it.
Fluorescence from Mn would raise the background at this wavelength (copper Kα₁).




The expansion behind the warm cell proved to hang on the size of the strains used to find it, so that cell and its lines' angles
  are rough.

Further known sources of error: the form of the fit or interpolation.